# Thermal expansion and heat capacity: Na2Cu4TeCl8, polymorph F2

The nominal charges in Na2Cu4TeCl8 are Na +1, Cu +2, Te -2 and Cl -1.

Thermal expansion and heat capacity of polymorph F2, from harmonic phonons in the learned potential
Polymorph F2's values are those of ordering F2-1 (P1, 30 atoms) alone. It stands for 100% of the weight at 300 K, which is its own and that of any other orderings that weren't calculated and are assigned to it. It is periodic, so disorder among the sites isn't included.
| At 300 K | Value | Error bar | The bar covers |
| --- | --- | --- | --- |
| Volume expansion, first order (10⁻⁶/K) | 51.1 | ±35.0 | supercell, mesh and strain; the two theories |
| Volume expansion, quasi-harmonic over volume (10⁻⁶/K) | 82.9 | ±31.9 | the two theories; the fit's range |
| Grüneisen parameter, αBV/Cv | 0.67 | ±0.46 | supercell, mesh and strain; the two theories |
| Cp (J/(K mol of atoms)) | 24.22 | ±0.31 | supercell, mesh and strain; the expansion's bar |
| Vibrational entropy (J/(K mol of atoms)) | 40.74 | ±0.01 | supercell, mesh and strain |
| Static bulk modulus (GPa) | 22.7 | ±0.2 | supercell, mesh and strain |
| Bulk modulus, quasi-harmonic over volume (GPa) | 18.0 | ±0.3 | the fit's range |
| Cp (J/(g K)) | 0.511 | ±0.007 | supercell, mesh and strain; the expansion's bar |
| Debye temperature of the hot limit, from the mean square frequency (K) | 297 | not calculated | nothing |

Linear expansion of F2 at 300 K, to first order (10⁻⁶/K)
| Run | Along a | Along b | Along c | Least principal value | Middle | Greatest |
| --- | --- | --- | --- | --- | --- | --- |
| Main | −1.5 | 0.9 | 19.6 | −23.6 | 23.6 | 51.1 |
| Repeated with other settings | 43.6 | 29.2 | 19.9 | −9.6 | 29.0 | 46.2 |

Against temperature
| T (K) | Volume expansion, first order (10⁻⁶/K) | Volume expansion, quasi-harmonic over volume (10⁻⁶/K) | Cp, first order (J/(g K)) | Bulk modulus, quasi-harmonic over volume (GPa) |
| --- | --- | --- | --- | --- |
| 100 | 30.5 | 44.3 | 0.373 | 21.2 |
| 200 | 46.9 | 68.8 | 0.480 | 19.7 |
| 300 | 51.1 | 82.9 | 0.511 | 18.0 |
| 400 | 52.7 | 97.6 | 0.525 | 16.2 |
| 600 | 53.8 | 144.7 | 0.539 | 12.2 |

Sources of the error bar on the first-order volume expansion of F2, added in quadrature
| Source | Arithmetic | Change (10⁻⁶/K) |
| --- | --- | --- |
| supercell, mesh and strain | 65.66 − 51.08 | 14.58 |
| the two theories | 82.92 − 51.08 | 31.84 |

Limits and warnings
No bar covers anharmonicity beyond the quasi-harmonic level or the functional's error.
The two runs' linear values differ by over half of their range, so the anisotropy isn't resolved.
Even at 100 K the two routes give 30.5 and 44.3 × 10⁻⁶/K for F2, so their difference may be partly numerical.
With the force constants interpolated between the supercell's own wave vectors, F2 has imaginary modes down to 0.28i THz, which are left out of any sum that meets them. At q = (0, −1/9, 1/9) in the conventional cell's reciprocal axes, interpolation gives 0.28i THz, and a supercell that holds that wave vector gives 0.25 THz. So that mode is an artefact of the interpolation.
In F2 57% of the rms force at 300 K isn't harmonic, so its values at that temperature and above are rough.
For Cu in F2 45% of the rms force isn't harmonic at 100 K, so that element's motion is rough from there.
No separate long-range electric term is added to the phonons, so the splitting of longitudinal from transverse optical modes is missing at Γ and rough near it.
Values above room temperature assume that the phase survives.

Wall time and hardware
The relaxation and the phonons at rest, under strain and at each volume, with their tests, in the learned potential, for F2 (30 atoms in the cell): 82 s on one H100 and 20 CPU cores, both shared with up to five other calculations.
